# A search for the easiest sulfiding for F1-34: BaSrMo3PbO9

Its self-consistent runs, the preliminary ones and those for corrections included. Energies and band edges depend on the cutoff and k-points, and different programs and functionals share no zero
| Program | Functional | Cutoff (eV) | Cell | Å³/atom | k-points | Energy (eV) | Pressure (GPa) | Largest force (eV/Å) |
| --- | --- | --- | --- | --- | --- | --- | --- | --- |
| VASP | r2scan+rvv10 (spin) | 500 | Ba2Mo2O8 | 16.756 | 8 | −187.63380 |  | 0.0390 |
| VASP | r2scan+rvv10 | 600 | Ba2Mo2O8 | 16.477 | 5 | −187.66086 | −0.050 | 0.0133 |
| VASP | r2scan+rvv10 | 600 | Ba2Mo2O8 | 16.477 | 24 | −187.66140 | −0.041 | 0.0127 |
| VASP | r2scan+rvv10 (spin) | 500 | Sr4Mo20O32 | 11.743 | 6 | −919.89858 |  | 0.4016 |
| VASP | r2scan+rvv10 | 600 | Sr4Mo20O32 | 11.549 | 6 | −920.15971 | 0.028 | 0.0379 |
| VASP | r2scan+rvv10 | 600 | Sr4Mo20O32 | 11.549 | 22 | −920.16149 | 0.002 | 0.0405 |
| VASP | r2scan+rvv10 (spin) | 500 | Sr4Mo20O32 | 11.549 | 9 | −920.11505 |  | 0.0566 |
| VASP | r2scan+rvv10 | 500 | Sr4Mo20O32 | 11.549 | 9 | −920.11506 |  | 0.0590 |
| VASP | r2scan+rvv10 | 600 | Sr4Mo20O32 | 11.549 | 14 | −920.16128 | 0.003 | 0.0406 |
| VASP | r2scan+rvv10 (spin) | 500 | Sr2Mo2O8 | 14.609 | 14 | −172.21588 |  | 0.2178 |
| VASP | r2scan+rvv10 | 600 | Sr2Mo2O8 | 14.387 | 8 | −172.25520 | 0.133 | 0.0395 |
| VASP | r2scan+rvv10 | 600 | Sr2Mo2O8 | 14.387 | 44 | −172.25638 | 0.126 | 0.0397 |
| VASP | r2scan+rvv10 | 600 | S1H2 | 650.000 | 1 | −14.82476 | −0.001 | 0.0001 |
| VASP | r2scan+rvv10 | 600 | S1H2 | 650.000 | 1 | −14.82476 | −0.001 | 0.0002 |
| VASP | r2scan+rvv10 | 600 | O1H2 | 650.000 | 1 | −15.06425 | −0.002 | 0.0013 |
| VASP | r2scan+rvv10 | 600 | O1H2 | 650.000 | 1 | −15.06426 | −0.002 | 0.0012 |
| VASP | r2scan+rvv10 (spin) | 500 | Pb4S4 | 26.762 | 12 | −259.18728 |  | 0.0161 |
| VASP | r2scan+rvv10 | 600 | Pb4S4 | 26.123 | 8 | −259.20565 | −0.004 | 0.0071 |
| VASP | r2scan+rvv10 | 600 | Pb4S4 | 26.123 | 27 | −258.96889 | 0.428 | 0.0062 |
| VASP | r2scan+rvv10 | 600 | Pb4S4 | 26.255 | 27 | −258.98092 | 0.034 | 0.0012 |
| VASP | r2scan+rvv10 (spin) | 500 | Ba1Mo1O3 | 13.188 | 10 | −84.83557 |  | 0.0000 |
| VASP | r2scan+rvv10 (spin) | 600 | Ba1Mo1O3 | 13.086 | 10 | −84.77803 | 0.096 | 0.0000 |
| VASP | r2scan+rvv10 | 500 | Ba1Mo1O3 | 13.086 | 19 | −84.81414 |  | 0.0000 |
| VASP | r2scan+rvv10 (spin) | 500 | Ba1Mo1O3 | 13.086 | 19 | −84.81413 |  | 0.0000 |
| VASP | r2scan+rvv10 (spin) | 500 | Ba1Mo1O3 | 13.086 | 19 | −84.74367 |  | 0.0000 |
| VASP | r2scan+rvv10 (spin) | 500 | Ba2Mo2O6 | 13.086 | 11 | −169.71261 |  | 0.0000 |
| VASP | r2scan+rvv10 (spin) | 500 | Ba2Mo2O6 | 13.086 | 24 | −169.69037 |  | 0.0000 |
| VASP | r2scan+rvv10 (spin) | 500 | Ba2Mo2O6 | 13.086 | 24 | −169.80916 |  | 0.0000 |
| VASP | r2scan+rvv10 (spin) | 500 | Ba1Mo1O3 | 13.084 | 24 | −84.77354 |  | 0.0000 |
| VASP | r2scan+rvv10 (spin) | 500 | Ba1Mo1O3 | 13.086 | 14 | −84.78711 |  | 0.0000 |
| VASP | r2scan+rvv10 (spin) | 500 | Ba1Mo1O3 | 13.084 | 24 | −84.76940 |  | 0.0000 |
| VASP | r2scan+rvv10 (spin) | 500 | Ba1Mo1O3 | 13.084 | 23 | −84.77605 |  | 0.0000 |
| VASP | r2scan+rvv10 (spin) | 500 | Ba1Mo1O3 | 13.084 | 23 | −84.77604 |  | 0.0000 |
| VASP | r2scan+rvv10 (spin) | 500 | Ba1Mo1O3 | 13.084 | 23 | −84.77490 |  | 0.0000 |
| VASP | r2scan+rvv10 (spin) | 500 | Ba2Mo2O6 | 13.084 | 13 | −169.70686 |  | 0.0000 |
| VASP | r2scan+rvv10 (spin) | 500 | Ba2Mo2O6 | 13.084 | 13 | −169.70173 |  | 0.0000 |
| VASP | r2scan+rvv10 (spin) | 500 | Ba2Mo2O6 | 13.084 | 13 | −169.71607 |  | 0.0000 |
| VASP | r2scan+rvv10 (spin) | 500 | Ba2Mo2O6 | 13.084 | 13 | −169.71349 |  | 0.0000 |
| VASP | r2scan+rvv10 (spin) | 600 | Ba2Mo2O6 | 13.252 | 12 | −169.81773 | −0.062 | 0.0000 |
| VASP | r2scan+rvv10 (spin) | 600 | Ba2Mo2O6 | 13.252 | 48 | −169.78454 | −0.119 | 0.0000 |
| VASP | r2scan+rvv10 (spin) | 600 | Ba2Mo2O6 | 13.219 | 48 | −169.80705 | −0.060 | 0.0000 |
| VASP | r2scan+rvv10 (spin) | 500 | Pb1S2Sr1 | 27.249 | 12 | −97.18590 |  | 0.0000 |
| VASP | r2scan+rvv10 | 600 | Pb1S2Sr1 | 26.620 | 9 | −97.20637 | 0.020 | 0.0000 |
| VASP | r2scan+rvv10 | 600 | Pb1S2Sr1 | 26.620 | 30 | −97.14900 | 0.245 | 0.0000 |
| VASP | r2scan+rvv10 (spin) | 500 | Pb4S5Sr1 | 27.042 | 6 | −291.43931 |  | 0.0362 |
| VASP | r2scan+rvv10 | 600 | Pb4S5Sr1 | 26.397 | 6 | −291.48230 | 0.037 | 0.0041 |
| VASP | r2scan+rvv10 | 600 | Pb4S5Sr1 | 26.397 | 18 | −291.32782 | 0.299 | 0.0217 |
| VASP | r2scan+rvv10 | 600 | Pb4S5Sr1 | 26.494 | 18 | −291.33724 | 0.019 | 0.0025 |
| VASP | r2scan+rvv10 (spin) | 500 | Sr1Pb5S6 | 27.015 | 10 | −356.01664 |  | 0.0328 |
| VASP | r2scan+rvv10 | 600 | Sr1Pb5S6 | 26.603 | 6 | −355.85846 | −0.032 | 0.0073 |
| VASP | r2scan+rvv10 | 600 | Sr1Pb5S6 | 26.603 | 24 | −356.02732 | −0.155 | 0.1247 |
| VASP | r2scan+rvv10 (spin) | 500 | Ba3Sr1Mo4O16 | 16.220 | 10 | −367.44227 |  | 0.1132 |
| VASP | r2scan+rvv10 | 600 | Ba3Sr1Mo4O16 | 15.952 | 7 | −367.50173 | −0.049 | 0.0254 |
| VASP | r2scan+rvv10 | 600 | Ba3Sr1Mo4O16 | 15.952 | 36 | −367.50181 | −0.061 | 0.0257 |
